# Searches of neighbouring compositions: Ta3Al5Te12N2

DFT here is VASP in r²SCAN+rVV10. “The potential” is a learned interatomic potential.

The lowest states of the two searches for Ta4Al7Te16N3, in the potential:
group  atoms  Å³/atom  meV/atom
P1        60    27.34       0.0
P1        60    26.97       4.4
P1        60    27.44       6.0
P1        60    27.36       6.5
P1        60    28.14       6.5
P1        60    27.19       7.0
P1        60    27.36       9.1
P1        60    27.55      11.1
P1        60    27.66      14.6
P1        60    27.70      15.6
P1        60    27.23      15.9
P1        60    27.20      18.1

The lowest of them:
P1; a 7.803, b 13.653, c 16.077, α 82.2, β 79.7, γ 78.2
Ta 0.172 0.566 0.990
Ta 0.422 0.578 0.514
Ta 0.474 0.427 0.315
Ta 0.328 0.384 0.504
Ta 0.457 0.023 0.894
Ta 0.468 0.037 0.073
Ta 0.541 0.211 0.965
Ta 0.371 0.840 0.047
Al 0.883 0.462 0.148
Al 0.032 0.903 0.455
Al 0.915 0.899 0.653
Al 0.749 0.450 0.967
Al 0.260 0.518 0.162
Al 0.415 0.883 0.659
Al 0.135 0.062 0.525
Al 0.501 0.124 0.612
Al 0.432 0.805 0.268
Al 0.263 0.812 0.840
Al 0.613 0.341 0.152
Al 0.938 0.264 0.044
Al 0.803 0.677 0.518
Al 0.730 0.512 0.407
Te 0.763 0.026 0.946
Te 0.481 0.989 0.514
Te 0.465 0.622 0.047
Te 0.882 0.273 0.890
Te 0.081 0.075 0.360
Te 0.718 0.756 0.667
Te 0.459 0.236 0.388
Te 0.201 0.751 0.699
Te 0.141 0.600 0.302
Te 0.396 0.444 0.662
Te 0.827 0.324 0.276
Te 0.967 0.560 0.876
Te 0.676 0.263 0.526
Te 0.825 0.817 0.396
Te 0.408 0.003 0.264
Te 0.221 0.998 0.779
Te 0.074 0.776 0.985
Te 0.459 0.430 0.921
Te 0.068 0.547 0.577
Te 0.343 0.775 0.437
Te 0.163 0.220 0.611
Te 0.703 0.047 0.731
Te 0.660 0.844 0.124
Te 0.705 0.153 0.133
Te 0.573 0.813 0.889
Te 0.356 0.221 0.839
Te 0.152 0.801 0.204
Te 0.161 0.019 0.020
Te 0.251 0.232 0.096
Te 0.063 0.400 0.399
Te 0.740 0.342 0.671
Te 0.662 0.594 0.252
N 0.476 0.487 0.426
N 0.795 0.393 0.075
N 0.084 0.511 0.098
N 0.007 0.961 0.554
N 0.412 0.413 0.203
N 0.666 0.593 0.496
Ta has 5 to 7 Te/N at 1.86–3.13 Å; Al has 4 or 5 Te/N at 1.80–3.07 Å; Te–Te contacts of 2.77–3.12 Å.

The lowest states of the two searches for Ta2Al3Te8N, in the potential:
group  atoms  Å³/atom  meV/atom
P1        56    28.35       0.0
P1        56    28.35       5.1
P1        28    27.96       6.0
P1        28    27.96       6.0
P1        28    28.40       9.1
P1        28    28.40       9.1
P1        56    27.16       9.1
P1        28    27.33       9.5
P1        28    27.33       9.5
P1        28    27.95      13.0
P1        28    27.22      13.8
P1        28    29.30      18.8

The lowest of them:
P1; a 7.798, b 10.277, c 20.247, α 94.0, β 90.2, γ 101.2
Ta 0.647 0.571 0.834
Ta 0.575 0.300 0.688
Ta 0.882 0.371 0.790
Ta 0.789 0.019 0.504
Ta 0.220 0.573 0.834
Ta 0.151 0.300 0.688
Ta 0.372 0.334 0.808
Ta 0.291 0.020 0.504
Al 0.555 0.048 0.317
Al 0.519 0.931 0.961
Al 0.602 0.598 0.284
Al 0.913 0.350 0.213
Al 0.714 0.775 0.137
Al 0.906 0.430 0.368
Al 0.035 0.039 0.321
Al 0.022 0.921 0.960
Al 0.180 0.570 0.299
Al 0.355 0.365 0.212
Al 0.201 0.711 0.136
Al 0.381 0.428 0.373
Te 0.605 0.176 0.855
Te 0.751 0.846 0.588
Te 0.918 0.504 0.915
Te 0.903 0.459 0.651
Te 0.820 0.132 0.708
Te 0.954 0.660 0.757
Te 0.586 0.210 0.546
Te 0.746 0.848 0.886
Te 0.829 0.180 0.387
Te 0.466 0.868 0.086
Te 0.681 0.570 0.410
Te 0.668 0.526 0.161
Te 0.587 0.199 0.208
Te 0.732 0.859 0.263
Te 0.595 0.186 0.992
Te 0.503 0.887 0.421
Te 0.064 0.172 0.855
Te 0.243 0.845 0.587
Te 0.414 0.496 0.932
Te 0.411 0.490 0.634
Te 0.311 0.096 0.714
Te 0.464 0.695 0.744
Te 0.091 0.207 0.547
Te 0.256 0.855 0.881
Te 0.330 0.174 0.382
Te 0.959 0.757 0.055
Te 0.176 0.558 0.437
Te 0.153 0.449 0.121
Te 0.085 0.145 0.205
Te 0.222 0.809 0.257
Te 0.083 0.173 0.992
Te 0.006 0.884 0.423
N 0.618 0.420 0.769
N 0.973 0.459 0.285
N 0.170 0.421 0.769
N 0.376 0.488 0.287
Ta has 6 or 8 Te/N at 1.95–3.06 Å; Al has 4 or 5 Te/N at 1.78–2.91 Å; Te–Te contacts of 2.76–2.92 Å.

The lowest states of the two searches for Ta3Al7Te15N2, in the potential:
group  atoms  Å³/atom  meV/atom
P1        54    26.74       0.0
P1        54    27.10       6.3
P1        54    27.34       6.9
P1        54    26.83       8.1
P1        54    27.07       9.9
P1        54    27.08      11.3
P1        54    27.64      18.6
P1        54    28.54      20.4
P1        54    28.75      21.6
P1        54    27.78      22.4
P1        54    28.46      22.4
P1        54    27.89      24.6

The lowest of them:
P1; a 7.440, b 13.192, c 14.719, α 88.4, β 89.8, γ 89.8
Ta 0.935 0.912 0.477
Ta 0.133 0.409 0.687
Ta 0.908 0.795 0.302
Ta 0.355 0.911 0.479
Ta 0.655 0.410 0.686
Ta 0.386 0.794 0.301
Al 0.142 0.895 0.652
Al 0.900 0.586 0.290
Al 0.150 0.363 0.201
Al 0.895 0.738 0.667
Al 0.909 0.163 0.700
Al 0.930 0.145 0.098
Al 0.129 0.738 0.835
Al 0.643 0.891 0.635
Al 0.393 0.585 0.288
Al 0.650 0.330 0.245
Al 0.391 0.740 0.674
Al 0.389 0.175 0.715
Al 0.367 0.148 0.097
Al 0.655 0.745 0.829
Te 0.146 0.729 0.444
Te 0.893 0.302 0.570
Te 0.144 0.079 0.511
Te 0.895 0.551 0.605
Te 0.147 0.463 0.359
Te 0.153 0.997 0.077
Te 0.916 0.212 0.268
Te 0.082 0.536 0.849
Te 0.920 0.526 0.114
Te 0.144 0.291 0.032
Te 0.890 0.834 0.920
Te 0.148 0.956 0.307
Te 0.149 0.042 0.774
Te 0.888 0.310 0.813
Te 0.147 0.727 0.172
Te 0.645 0.753 0.438
Te 0.395 0.303 0.577
Te 0.643 0.050 0.459
Te 0.393 0.552 0.624
Te 0.646 0.471 0.365
Te 0.649 0.115 0.002
Te 0.382 0.213 0.267
Te 0.704 0.542 0.845
Te 0.373 0.521 0.113
Te 0.652 0.387 0.073
Te 0.393 0.782 0.932
Te 0.647 0.944 0.257
Te 0.646 0.045 0.745
Te 0.398 0.333 0.819
Te 0.648 0.749 0.170
N 0.899 0.866 0.603
N 0.141 0.764 0.710
N 0.387 0.865 0.605
N 0.645 0.767 0.704
Ta has 5 to 7 Te/N at 1.95–3.07 Å; Al has 4 or 6 Te/N at 1.86–3.11 Å; Te–Te contacts of 2.79–2.90 Å.

The lowest states of the two searches for Ta5Al6Te17N3, in the potential:
group  atoms  Å³/atom  meV/atom
P1        31    26.55       0.0
P1        31    26.76       1.3
P1        31    26.29       2.9
P1        62    28.44       4.3
P1        62    27.02       5.2
P1        31    26.07       6.1
P1        62    26.36       6.9
P1        62    28.59       8.1
P1        62    28.77      10.9
P1        62    29.93      12.5
P1        62    28.71      14.2
P1        62    28.94      16.9

The lowest of them:
P1; a 9.202, b 9.474, c 10.063, α 76.7, β 88.2, γ 74.7
Ta 0.015 0.575 0.425
Ta 0.275 0.415 0.581
Ta 0.320 0.620 0.353
Ta 0.732 0.577 0.753
Ta 0.556 0.343 0.344
Al 0.591 0.273 0.920
Al 0.862 0.387 0.013
Al 0.926 0.070 0.184
Al 0.499 0.835 0.570
Al 0.511 0.864 0.872
Al 0.133 0.181 0.923
Te 0.769 0.794 0.483
Te 0.693 0.052 0.787
Te 0.045 0.781 0.186
Te 0.979 0.350 0.655
Te 0.595 0.771 0.128
Te 0.293 0.914 0.383
Te 0.872 0.151 0.424
Te 0.223 0.938 0.845
Te 0.435 0.564 0.108
Te 0.620 0.124 0.173
Te 0.936 0.639 0.894
Te 0.301 0.375 0.872
Te 0.553 0.489 0.553
Te 0.813 0.451 0.267
Te 0.477 0.137 0.571
Te 0.231 0.355 0.319
Te 0.137 0.708 0.588
N 0.554 0.743 0.748
N 0.700 0.414 0.894
N 0.991 0.201 0.050
Ta has 6 or 7 Te/N at 1.92–3.09 Å; Al has 3 or 4 Te/N at 1.80–2.81 Å; Te–Te contacts of 2.79–3.10 Å.

The lowest states of the two searches for TaAl2Te4N, in the potential:
group  atoms  Å³/atom  meV/atom
P1        64    25.76       0.0
P1        64    25.72       0.8
P1        64    25.80       0.8
P1        64    25.59       1.4
P1        64    25.85       1.8
P1        64    25.86       1.8
P1        64    27.27      38.2
P1        64    27.98      41.6
P1        64    27.45      44.2
P1        64    27.36      46.4
P1        64    27.49      46.9
P1        64    27.80      47.7

The lowest of them:
P1; a 7.715, b 12.538, c 18.324, α 108.9, β 98.8, γ 92.7
Ta 0.215 0.700 0.988
Ta 0.986 0.452 0.993
Ta 0.167 0.237 0.992
Ta 0.439 0.451 0.991
Ta 0.766 0.225 0.993
Ta 0.493 0.014 0.996
Ta 0.725 0.764 0.998
Ta 0.950 0.012 0.993
Al 0.776 0.919 0.552
Al 0.661 0.254 0.574
Al 0.096 0.226 0.624
Al 0.592 0.243 0.426
Al 0.635 0.865 0.407
Al 0.529 0.649 0.453
Al 0.936 0.395 0.532
Al 0.890 0.109 0.468
Al 0.281 0.490 0.632
Al 0.020 0.718 0.618
Al 0.528 0.725 0.634
Al 0.886 0.683 0.436
Al 0.231 0.278 0.478
Al 0.330 0.106 0.520
Al 0.265 0.794 0.540
Al 0.210 0.555 0.484
Te 0.026 0.432 0.688
Te 0.560 0.415 0.691
Te 0.798 0.660 0.694
Te 0.553 0.104 0.288
Te 0.645 0.775 0.262
Te 0.895 0.039 0.310
Te 0.507 0.350 0.096
Te 0.774 0.125 0.112
Te 0.259 0.120 0.099
Te 0.161 0.339 0.874
Te 0.675 0.346 0.889
Te 0.920 0.090 0.870
Te 0.710 0.462 0.438
Te 0.829 0.164 0.671
Te 0.910 0.598 0.895
Te 0.495 0.865 0.089
Te 0.556 0.933 0.650
Te 0.080 0.932 0.642
Te 0.404 0.197 0.687
Te 0.924 0.650 0.295
Te 0.123 0.233 0.327
Te 0.275 0.523 0.342
Te 0.020 0.869 0.094
Te 0.265 0.605 0.101
Te 0.749 0.599 0.074
Te 0.669 0.861 0.886
Te 0.184 0.864 0.912
Te 0.432 0.598 0.895
Te 0.288 0.893 0.430
Te 0.301 0.701 0.718
Te 0.427 0.113 0.890
Te 0.014 0.372 0.114
N 0.766 0.990 0.477
N 0.800 0.254 0.497
N 0.120 0.173 0.519
N 0.701 0.766 0.466
N 0.180 0.432 0.524
N 0.059 0.673 0.514
N 0.406 0.667 0.533
N 0.451 0.222 0.496
Ta has 6 Te at 2.62–3.09 Å; Al has 3 to 5 Te/N at 1.80–2.85 Å; Te–Te contacts of 2.81–2.90 Å.

The lowest states of the two searches for Ta4Al5Te13N3, in the potential:
group  atoms  Å³/atom  meV/atom
P1        50    26.21       0.0
P1        50    26.09       5.2
P1        50    26.23       6.6
P1        50    27.56       8.4
P1        50    26.13       8.9
P1        50    25.90       9.1
P1        50    25.90      13.9
P1        50    26.18      19.2
P1        50    26.60      19.8
P1        50    27.15      20.7
P1        50    27.93      20.9
P1        50    25.48      21.9

The lowest of them:
P1; a 7.524, b 12.822, c 13.995, α 80.0, β 82.7, γ 82.5
Ta 0.150 0.617 0.235
Ta 0.895 0.303 0.245
Ta 0.552 0.611 0.242
Ta 0.219 0.232 0.781
Ta 0.285 0.822 0.241
Ta 0.056 0.059 0.234
Ta 0.831 0.756 0.794
Ta 0.887 0.855 0.236
Al 0.958 0.513 0.948
Al 0.643 0.243 0.744
Al 0.357 0.032 0.692
Al 0.412 0.398 0.243
Al 0.386 0.430 0.787
Al 0.406 0.996 0.909
Al 0.625 0.093 0.190
Al 0.243 0.740 0.816
Al 0.886 0.534 0.741
Al 0.028 0.974 0.810
Te 0.822 0.659 0.360
Te 0.627 0.412 0.370
Te 0.928 0.325 0.891
Te 0.306 0.648 0.395
Te 0.724 0.075 0.885
Te 0.112 0.394 0.352
Te 0.114 0.784 0.085
Te 0.653 0.463 0.656
Te 0.888 0.521 0.138
Te 0.456 0.211 0.603
Te 0.639 0.790 0.126
Te 0.171 0.443 0.654
Te 0.966 0.223 0.635
Te 0.379 0.099 0.340
Te 0.052 0.893 0.390
Te 0.494 0.793 0.908
Te 0.838 0.145 0.386
Te 0.302 0.544 0.925
Te 0.541 0.885 0.360
Te 0.622 0.297 0.117
Te 0.063 0.009 0.615
Te 0.363 0.008 0.105
Te 0.969 0.711 0.614
Te 0.140 0.252 0.108
Te 0.628 0.896 0.645
Te 0.356 0.759 0.631
N 0.418 0.280 0.822
N 0.235 0.054 0.820
N 0.386 0.543 0.184
N 0.018 0.824 0.831
N 0.856 0.607 0.849
N 0.851 0.015 0.184
Ta has 5 or 6 Te/N at 1.88–3.06 Å; Al has 4 or 5 Te/N at 1.85–2.88 Å; Te–Te contacts of 2.79–3.10 Å.
